# A search under pressure: Mg5Zn4O2F14

DFT here is VASP in r²SCAN+rVV10.

S1 at 0.5 GPa, as DFT relaxed it:
Cm; a 38.645, b 3.087, c 4.648, α 90.0, β 90.3, γ 90.0
Mg 2a 0.047 0.500 0.239
Mg 2a 0.430 0.000 0.237
Mg 2a 0.105 0.000 0.743
Mg 2a 0.488 0.500 0.738
Mg 2a 0.372 0.500 0.731
Zn 2a 0.165 0.500 0.237
Zn 2a 0.250 0.500 0.178
Zn 2a 0.303 0.000 0.745
Zn 2a 0.218 0.000 0.674
O 2a 0.257 0.000 0.939
O 2a 0.211 0.500 0.437
F 2a 0.286 0.500 0.479
F 2a 0.183 0.000 0.980
F 2a 0.126 0.500 0.952
F 2a 0.010 0.500 0.940
F 2a 0.466 0.000 0.536
F 2a 0.393 0.000 0.943
F 2a 0.143 0.000 0.459
F 2a 0.068 0.000 0.037
F 2a 0.452 0.500 0.035
F 2a 0.327 0.500 0.951
F 2a 0.349 0.000 0.537
F 2a 0.083 0.500 0.536
F 2a 0.024 0.000 0.441
F 2a 0.408 0.500 0.439
Mg has 6 F at 1.95–2.01 Å; Zn has 4 or 6 O/F at 1.92–2.07 Å.

VASP's OSZICAR for S1 at 0.5 GPa, and the stress from its OUTCAR, to which the script adds a correction for the finite basis (the Pulay stress):
       N       E                     dE             d eps       ncg     rms          rms(c)
DAV:   1    -0.184972682721E+03   -0.18497E+03   -0.33180E+00 13544   0.187E+01    0.140E+00
DAV:   2    -0.184948712245E+03    0.23970E-01   -0.22660E-01 16152   0.695E+00    0.742E-01
DAV:   3    -0.184943913772E+03    0.47985E-02   -0.54914E-02 14224   0.494E+00    0.362E-01
DAV:   4    -0.184943077335E+03    0.83644E-03   -0.90048E-03 14936   0.260E+00    0.183E-01
DAV:   5    -0.184942374865E+03    0.70247E-03   -0.17700E-03 15120   0.981E-01    0.282E-02
DAV:   6    -0.184942373470E+03    0.13958E-05   -0.53277E-04 16152   0.458E-01    0.182E-02
DAV:   7    -0.184942377066E+03   -0.35959E-05   -0.82291E-05 13184   0.478E-01    0.739E-03
DAV:   8    -0.184942365640E+03    0.11426E-04   -0.12928E-05  8184   0.277E-01    0.563E-03
DAV:   9    -0.184942363529E+03    0.21107E-05   -0.10323E-04 12936   0.162E-01    0.500E-03
DAV:  10    -0.184942363287E+03    0.24220E-06   -0.94667E-06  6832   0.665E-02
   1 F= -.18494236E+03 E0= -.18494236E+03  d E =-.761217E-19
  in kB       1.94100     2.83963     1.52412     0.00000     0.00000     0.00615
  external pressure =        2.10 kB  Pullay stress =        0.00 kB

S2 at 0.5 GPa, as DFT relaxed it:
Cm; a 38.645, b 3.089, c 4.652, α 90.0, β 90.4, γ 90.0
Mg 2a 0.180 0.000 0.369
Mg 2a 0.364 0.500 0.349
Mg 2a 0.297 0.000 0.378
Mg 2a 0.239 0.500 0.872
Mg 2a 0.122 0.500 0.867
Zn 2a 0.062 0.000 0.356
Zn 2a 0.477 0.500 0.285
Zn 2a 0.009 0.500 0.787
Zn 2a 0.424 0.000 0.847
O 2a 0.470 0.000 0.048
O 2a 0.016 0.000 0.551
F 2a 0.216 0.000 0.073
F 2a 0.275 0.500 0.169
F 2a 0.144 0.000 0.662
F 2a 0.084 0.500 0.578
F 2a 0.384 0.000 0.568
F 2a 0.261 0.000 0.672
F 2a 0.158 0.500 0.165
F 2a 0.044 0.500 0.097
F 2a 0.442 0.500 0.590
F 2a 0.341 0.000 0.158
F 2a 0.320 0.500 0.566
F 2a 0.202 0.500 0.572
F 2a 0.101 0.000 0.072
F 2a 0.402 0.500 0.070
Mg has 6 F at 1.95–2.00 Å; Zn has 4 or 6 O/F at 1.92–2.07 Å.

VASP's OSZICAR for S2 at 0.5 GPa, and the stress from its OUTCAR, to which the script adds a correction for the finite basis (the Pulay stress):
       N       E                     dE             d eps       ncg     rms          rms(c)
DAV:   1    -0.184917616929E+03   -0.18492E+03   -0.30667E+00 13888   0.192E+01    0.160E+00
DAV:   2    -0.184870492075E+03    0.47125E-01   -0.26079E-01 16416   0.748E+00    0.762E-01
DAV:   3    -0.184864673673E+03    0.58184E-02   -0.65707E-02 15320   0.435E+00    0.401E-01
DAV:   4    -0.184863974120E+03    0.69955E-03   -0.99692E-03 14896   0.164E+00    0.203E-01
DAV:   5    -0.184862802563E+03    0.11716E-02   -0.16568E-03 15656   0.169E+00    0.222E-02
DAV:   6    -0.184862863084E+03   -0.60521E-04   -0.74728E-04 16096   0.309E-01    0.215E-02
DAV:   7    -0.184862861485E+03    0.15994E-05   -0.41866E-05 10752   0.301E-01
   1 F= -.18486286E+03 E0= -.18486286E+03  d E =-.833411E-13
  in kB       0.98685     0.83583     0.62570    -0.00000    -0.00000    -0.00887
  external pressure =        0.82 kB  Pullay stress =        0.00 kB

S674 at 0.5 GPa, as DFT relaxed it:
Cm; a 39.938, b 3.091, c 4.671, α 90.0, β 90.4, γ 90.0
Mg 2a 0.455 0.000 0.448
Mg 2a 0.076 0.500 0.921
Mg 2a 0.390 0.500 0.463
Mg 2a 0.021 0.000 0.418
Mg 2a 0.142 0.000 0.950
Zn 2a 0.332 0.000 0.967
Zn 2a 0.250 0.000 0.028
Zn 2a 0.199 0.500 0.460
Zn 2a 0.281 0.500 0.530
O 2a 0.243 0.500 0.265
O 2a 0.288 0.000 0.767
F 2a 0.216 0.000 0.719
F 2a 0.315 0.500 0.224
F 2a 0.371 0.000 0.244
F 2a 0.497 0.000 0.230
F 2a 0.041 0.500 0.630
F 2a 0.099 0.000 0.733
F 2a 0.353 0.500 0.742
F 2a 0.433 0.500 0.255
F 2a 0.056 0.000 0.132
F 2a 0.160 0.500 0.733
F 2a 0.178 0.000 0.232
F 2a 0.412 0.000 0.658
F 2a 0.478 0.500 0.638
F 2a 0.119 0.500 0.139
Mg has 6 F at 1.95–2.00 Å; Zn has 4 or 6 O/F at 1.92–2.08 Å.

VASP's OSZICAR for S674 at 0.5 GPa, and the stress from its OUTCAR, to which the script adds a correction for the finite basis (the Pulay stress):
       N       E                     dE             d eps       ncg     rms          rms(c)
DAV:   1    -0.184113221858E+03   -0.18411E+03   -0.31609E+00 13632   0.177E+01    0.165E+00
DAV:   2    -0.184061307232E+03    0.51915E-01   -0.27054E-01 16080   0.712E+00    0.773E-01
DAV:   3    -0.184054848622E+03    0.64586E-02   -0.68329E-02 14760   0.480E+00    0.406E-01
DAV:   4    -0.184053906960E+03    0.94166E-03   -0.10303E-02 15008   0.272E+00    0.200E-01
DAV:   5    -0.184052854740E+03    0.10522E-02   -0.19534E-03 14992   0.133E+00    0.315E-02
DAV:   6    -0.184052824581E+03    0.30159E-04   -0.79743E-04 17304   0.652E-01    0.217E-02
DAV:   7    -0.184052827268E+03   -0.26866E-05   -0.94781E-05 14456   0.604E-01    0.929E-03
DAV:   8    -0.184052821437E+03    0.58309E-05   -0.15008E-04 14184   0.160E-01    0.810E-03
DAV:   9    -0.184052809921E+03    0.11516E-04   -0.57653E-06  7000   0.121E-01    0.329E-03
DAV:  10    -0.184052807767E+03    0.21542E-05   -0.72723E-06  7824   0.275E-01
   1 F= -.18405281E+03 E0= -.18405281E+03  d E =-.760802E-13
  in kB       1.95441     1.80953     1.24712    -0.00000     0.00000    -0.06138
  external pressure =        1.67 kB  Pullay stress =        0.00 kB

ZnO at 0.5 GPa, as DFT relaxed it:
P63mc; a 3.228, b 3.228, c 5.194, α 90.0, β 90.0, γ 120.0
Zn 2b 0.667 0.333 0.000
O 2b 0.667 0.333 0.380
Zn has 4 O at 1.97 Å.

VASP's OSZICAR for ZnO at 0.5 GPa, and the stress from its OUTCAR, to which the script adds a correction for the finite basis (the Pulay stress):
       N       E                     dE             d eps       ncg     rms          rms(c)
DAV:   1    -0.352202406599E+02   -0.35220E+02   -0.76903E-01  3024   0.310E+01    0.152E+00
DAV:   2    -0.351567055869E+02    0.63535E-01   -0.28503E-01  2864   0.242E+01    0.199E-01
DAV:   3    -0.351579807175E+02   -0.12751E-02   -0.53101E-03  2944   0.228E+00    0.146E-01
DAV:   4    -0.351578076468E+02    0.17307E-03   -0.56607E-04  3296   0.572E-01    0.446E-02
DAV:   5    -0.351577203109E+02    0.87336E-04   -0.77113E-05  2928   0.186E-01    0.816E-03
DAV:   6    -0.351577192422E+02    0.10686E-05   -0.10663E-05  3232   0.492E-02
   1 F= -.35157719E+02 E0= -.35157719E+02  d E =-.793927E-29
  in kB      -0.43934    -0.43934     0.05654     0.00000     0.00000     0.00000
  external pressure =       -0.27 kB  Pullay stress =        0.00 kB

ZnF2 at 0.5 GPa, as DFT relaxed it:
P42/mnm; a 4.678, b 4.678, c 3.123, α 90.0, β 90.0, γ 90.0
Zn 2a 0.500 0.500 0.500
F 4f 0.697 0.697 0.000
Zn has 6 F at 2.00–2.03 Å.

VASP's OSZICAR for ZnF2 at 0.5 GPa, and the stress from its OUTCAR, to which the script adds a correction for the finite basis (the Pulay stress):
       N       E                     dE             d eps       ncg     rms          rms(c)
DAV:   1    -0.439326991249E+02   -0.43933E+02   -0.85397E-01  3456   0.160E+01    0.147E+00
DAV:   2    -0.438841186226E+02    0.48581E-01   -0.16087E-01  3536   0.125E+01    0.339E-01
DAV:   3    -0.438836410345E+02    0.47759E-03   -0.59536E-03  3648   0.716E-01    0.183E-01
DAV:   4    -0.438830122225E+02    0.62881E-03   -0.46905E-04  3760   0.423E-01    0.219E-02
DAV:   5    -0.438829154270E+02    0.96796E-04   -0.21795E-05  3856   0.930E-02    0.733E-03
DAV:   6    -0.438829432409E+02   -0.27814E-04   -0.77561E-06  3104   0.215E-02    0.580E-03
DAV:   7    -0.438829350747E+02    0.81663E-05   -0.74154E-07  2208   0.427E-02    0.810E-04
DAV:   8    -0.438829347670E+02    0.30764E-06   -0.46685E-07  2208   0.201E-02
   1 F= -.43882935E+02 E0= -.43882935E+02  d E =-.382590E-41
  in kB       2.49696     2.49696     3.06981     0.00000     0.00000     0.00000
  external pressure =        2.69 kB  Pullay stress =        0.00 kB

MgF2 at 0.5 GPa, as DFT relaxed it:
P42/mnm; a 4.587, b 4.587, c 3.025, α 90.0, β 90.0, γ 90.0
Mg 2b 0.000 0.000 0.500
F 4f 0.197 0.197 0.000
Mg has 6 F at 1.96–1.98 Å.

VASP's OSZICAR for MgF2 at 0.5 GPa, and the stress from its OUTCAR, to which the script adds a correction for the finite basis (the Pulay stress):
       N       E                     dE             d eps       ncg     rms          rms(c)
DAV:   1    -0.426258931902E+02   -0.42626E+02   -0.50215E-01  2064   0.921E+00    0.445E-01
DAV:   2    -0.426224038805E+02    0.34893E-02   -0.16551E-02  3312   0.124E+00    0.227E-01
DAV:   3    -0.426220330620E+02    0.37082E-03   -0.14968E-03  3232   0.316E-01    0.125E-01
DAV:   4    -0.426220727295E+02   -0.39668E-04   -0.71672E-04  2896   0.484E-01    0.647E-02
DAV:   5    -0.426220129824E+02    0.59747E-04   -0.18667E-04  3200   0.218E-01    0.779E-03
DAV:   6    -0.426220173168E+02   -0.43344E-05   -0.51298E-06  2704   0.180E-02    0.328E-03
DAV:   7    -0.426220174981E+02   -0.18135E-06   -0.30127E-07  2192   0.108E-02
   1 F= -.42622017E+02 E0= -.42622017E+02  d E =-.620217E-28
  in kB       1.35493     1.35493     1.43068     0.00000     0.00000     0.00000
  external pressure =        1.38 kB  Pullay stress =        0.00 kB
